# A search for the first reaction for S324: MnV3Pd2F21

Its self-consistent runs, the preliminary ones and those for corrections included. Energies and band edges depend on the cutoff and k-points, and different programs and functionals share no zero
| Program | Functional | Cutoff (eV) | Cell | Å³/atom | k-points | Energy (eV) | Pressure (GPa) | Largest force (eV/Å) |
| --- | --- | --- | --- | --- | --- | --- | --- | --- |
| VASP | r2scan+rvv10 (spin) | 500 | V2F8 | 12.833 | 16 | −85.36349 |  | 0.4376 |
| VASP | r2scan+rvv10 (spin) | 600 | V2F8 | 11.940 | 10 | −85.44827 | 0.026 | 0.0085 |
| VASP | r2scan+rvv10 | 500 | V2F8 | 11.940 | 16 | −84.23756 |  | 0.2102 |
| VASP | r2scan+rvv10 (spin) | 500 | V2F8 | 11.940 | 16 | −85.43556 |  | 0.0108 |
| VASP | r2scan+rvv10 (spin) | 500 | V2F8 | 11.940 | 16 | −85.44721 |  | 0.0309 |
| VASP | r2scan+rvv10 (spin) | 500 | V4F16 | 11.940 | 8 | −170.87986 |  | 0.0233 |
| VASP | r2scan+rvv10 (spin) | 500 | V2F8 | 11.940 | 16 | −85.43009 |  | 0.0281 |
| VASP | r2scan+rvv10 (spin) | 500 | V4F16 | 11.940 | 8 | −170.90317 |  | 0.0381 |
| VASP | r2scan+rvv10 (spin) | 500 | V4F16 | 11.940 | 10 | −170.87235 |  | 0.0356 |
| VASP | r2scan+rvv10 (spin) | 500 | V2F8 | 11.940 | 16 | −85.43519 |  | 0.0112 |
| VASP | r2scan+rvv10 (spin) | 600 | V4F16 | 11.940 | 30 | −170.92325 | −0.029 | 0.0387 |
| VASP | r2scan+rvv10 (spin) | 500 | V8F40 | 13.393 | 5 | −380.37592 |  | 0.5050 |
| VASP | r2scan+rvv10 | 600 | V8F40 | 12.939 | 4 | −380.45086 | −0.016 | 0.0165 |
| VASP | r2scan+rvv10 | 600 | V8F40 | 12.939 | 15 | −380.45245 | −0.009 | 0.0163 |
| VASP | r2scan+rvv10 (spin) | 500 | Mn1Pd1F6 | 12.299 | 14 | −71.88464 |  | 0.1300 |
| VASP | r2scan+rvv10 (spin) | 600 | Mn1Pd1F6 | 11.994 | 10 | −71.89966 | 0.097 | 0.0225 |
| VASP | r2scan+rvv10 | 500 | Mn1Pd1F6 | 11.994 | 14 | −68.89370 |  | 0.3507 |
| VASP | r2scan+rvv10 (spin) | 500 | Mn1Pd1F6 | 11.994 | 14 | −71.89232 |  | 0.0286 |
| VASP | r2scan+rvv10 (spin) | 500 | Mn1Pd1F6 | 11.994 | 14 | −71.93676 |  | 0.1493 |
| VASP | r2scan+rvv10 (spin) | 500 | Mn2Pd2F12 | 11.994 | 20 | −143.78137 |  | 0.1260 |
| VASP | r2scan+rvv10 (spin) | 500 | Mn2Pd2F12 | 11.994 | 8 | −143.83858 |  | 0.2831 |
| VASP | r2scan+rvv10 (spin) | 600 | Mn1Pd1F6 | 11.773 | 10 | −71.95448 | 0.011 | 0.0012 |
| VASP | r2scan+rvv10 (spin) | 500 | F6Pd1V1 | 12.704 | 26 | −73.72270 |  | 0.4833 |
| VASP | r2scan+rvv10 (spin) | 600 | F6Pd1V1 | 12.403 | 26 | −73.77065 | −0.057 | 0.0357 |
| VASP | r2scan+rvv10 (spin) | 600 | F6Pd1V1 | 12.403 | 112 | −73.77060 | −0.049 | 0.0356 |
| VASP | r2scan+rvv10 | 500 | F6Pd1V1 | 12.403 | 51 | −72.93121 |  | 0.6882 |
| VASP | r2scan+rvv10 (spin) | 500 | F6Pd1V1 | 12.403 | 51 | −73.75043 |  | 0.0558 |
| VASP | r2scan+rvv10 (spin) | 500 | F6Pd1V1 | 12.403 | 51 | −73.84354 |  | 0.2155 |
| VASP | r2scan+rvv10 (spin) | 500 | F12Pd2V2 | 12.403 | 21 | −147.62153 |  | 0.1901 |
| VASP | r2scan+rvv10 (spin) | 500 | F6Pd1V1 | 12.403 | 42 | −73.74894 |  | 0.0553 |
| VASP | r2scan+rvv10 (spin) | 500 | F12Pd2V2 | 12.403 | 21 | −147.60513 |  | 0.4541 |
| VASP | r2scan+rvv10 (spin) | 500 | F6Pd1V1 | 12.403 | 42 | −73.74843 |  | 0.0556 |
| VASP | r2scan+rvv10 (spin) | 500 | F12Pd2V2 | 12.403 | 21 | −147.67249 |  | 0.2785 |
| VASP | r2scan+rvv10 (spin) | 500 | F6Pd1V1 | 12.403 | 42 | −73.74979 |  | 0.0554 |
| VASP | r2scan+rvv10 (spin) | 500 | F12Pd2V2 | 12.403 | 21 | −147.62374 |  | 0.4512 |
| VASP | r2scan+rvv10 (spin) | 500 | F12Pd2V2 | 12.403 | 21 | −147.71999 |  | 0.1901 |
| VASP | r2scan+rvv10 (spin) | 500 | F12Pd2V2 | 12.403 | 21 | −147.61000 |  | 0.3006 |
| VASP | r2scan+rvv10 (spin) | 600 | F12Pd2V2 | 12.340 | 14 | −147.77179 | 0.011 | 0.0085 |
| VASP | r2scan+rvv10 (spin) | 600 | F12Pd2V2 | 12.341 | 14 | −147.77193 | 0.074 | 0.0046 |
| VASP | r2scan+rvv10 (spin) | 500 | Pd2O2 | 12.539 | 18 | −56.13627 |  | 0.0000 |
| VASP | r2scan+rvv10 | 600 | Pd2O2 | 12.369 | 24 | −56.15381 | 0.167 | 0.0000 |
| VASP | r2scan+rvv10 (spin) | 500 | Pd2O2 | 12.369 | 40 | −56.13822 |  | 0.0000 |
| VASP | r2scan+rvv10 | 500 | Pd2O2 | 12.369 | 40 | −56.13822 |  | 0.0000 |
| VASP | r2scan+rvv10 (spin) | 500 | Pd4O4 | 12.369 | 20 | −112.27782 |  | 0.0000 |
| VASP | r2scan+rvv10 | 600 | Pd2O2 | 12.369 | 216 | −56.14972 | 0.126 | 0.0000 |
| VASP | r2scan+rvv10 (spin) | 500 | O6Pd4 | 11.331 | 12 | −124.41727 |  | 0.1339 |
| VASP | r2scan+rvv10 (spin) | 600 | O6Pd4 | 11.257 | 20 | −124.47525 | 0.006 | 0.0079 |
| VASP | r2scan+rvv10 | 500 | O6Pd4 | 11.257 | 27 | −124.45288 |  | 0.0368 |
| VASP | r2scan+rvv10 (spin) | 500 | O6Pd4 | 11.257 | 27 | −124.46441 |  | 0.0155 |
| VASP | r2scan+rvv10 (spin) | 500 | O6Pd4 | 11.257 | 39 | −124.46430 |  | 0.0156 |
| VASP | r2scan+rvv10 (spin) | 500 | O6Pd4 | 11.257 | 27 | −124.46441 |  | 0.0161 |
| VASP | r2scan+rvv10 (spin) | 500 | O6Pd4 | 11.257 | 27 | −124.46441 |  | 0.0156 |
| VASP | r2scan+rvv10 (spin) | 500 | O12Pd8 | 11.257 | 18 | −248.89578 |  | 0.0444 |
| VASP | r2scan+rvv10 (spin) | 500 | O6Pd4 | 11.257 | 33 | −124.44726 |  | 0.0426 |
| VASP | r2scan+rvv10 (spin) | 500 | O6Pd4 | 11.257 | 33 | −124.44726 |  | 0.0417 |
| VASP | r2scan+rvv10 (spin) | 600 | O6Pd4 | 11.257 | 80 | −124.48723 | −0.036 | 0.0222 |
| VASP | r2scan+rvv10 (spin) | 500 | Pd2O4 | 10.492 | 20 | −68.25024 |  | 0.1609 |
| VASP | r2scan+rvv10 | 600 | Pd2O4 | 10.357 | 20 | −68.28384 | −0.029 | 0.0085 |
| VASP | r2scan+rvv10 | 600 | Pd2O4 | 10.357 | 84 | −68.28315 | −0.102 | 0.0099 |
| VASP | r2scan+rvv10 | 600 | Pd2O4 | 10.357 | 63 | −68.28325 | −0.104 | 0.0103 |
